# A shear to the peak of the stress for F1-1: Si3SnGeO9

Its self-consistent runs, the preliminary ones and those for corrections included. Energies and band edges depend on the cutoff and k-points, and different programs and functionals share no zero. A gap that is reported also takes in k-points off these meshes
| Program | Functional | Cutoff (eV) | Cell | Å³/atom | k-points | Energy (eV) | Band edges on its mesh (eV) | Pressure (GPa) | Largest force (eV/Å) |
| --- | --- | --- | --- | --- | --- | --- | --- | --- | --- |
| Our DFT code | r2scan+rvv10 | 500 | Sn4Ge4Si12O36 | 14.158 | 8 | −69521.22304 | 4.2918 7.5462 | 0.013 | 0.0098 |
| Our DFT code | r2scan+rvv10 | 500 | Sn4Ge4Si12O36 | 14.158 | 29 | −69521.22292 | 4.2901 7.5462 | 0.013 | 0.0099 |
| Our DFT code | r2scan+rvv10 | 500 | Sn4Ge4Si12O36 | 14.158 | 13 | −69521.21113 | 4.2819 7.5550 | 0.086 | 0.0019 |
| Our DFT code | r2scan+rvv10 | 500 | Sn4Ge4Si12O36 | 14.300 | 13 | −69521.19998 | 4.1786 7.4309 | −0.199 | 0.0003 |
| Our DFT code | r2scan+rvv10 | 500 | Sn4Ge4Si12O36 | 14.300 | 13 | −69521.19879 | 4.1807 7.4315 | −0.296 | 0.0015 |
| Our DFT code | r2scan+rvv10 | 500 | Sn4Ge4Si12O36 | 14.300 | 13 | −69521.20239 | 4.1634 7.4437 | −0.111 | 0.0017 |
| Our DFT code | r2scan+rvv10 | 500 | Sn4Ge4Si12O36 | 14.158 | 13 | −69521.20067 | 4.2614 7.5451 | 0.038 | 0.0010 |
| Our DFT code | r2scan+rvv10 | 500 | Sn4Ge4Si12O36 | 14.158 | 13 | −69521.20776 | 4.2969 7.5540 | 0.045 | 0.0024 |
| Our DFT code | r2scan+rvv10 | 500 | Sn4Ge4Si12O36 | 14.192 | 13 | −69521.21238 | 4.2615 7.5266 | −0.004 | 0.0011 |
| Our DFT code | r2scan+rvv10 | 500 | Sn4Ge4Si12O36 | 14.191 | 13 | −69521.21238 | 4.2624 7.5282 | 0.003 | 0.0022 |
| Our DFT code | r2scan+rvv10 | 500 | Sn4Ge4Si12O36 | 14.288 | 13 | −69521.06607 | 4.1904 7.4670 | −0.038 | 0.0018 |
| Our DFT code | r2scan+rvv10 | 500 | Sn4Ge4Si12O36 | 14.313 | 13 | −69521.06753 | 4.1702 7.4524 | −0.024 | 0.0008 |
| Our DFT code | r2scan+rvv10 | 500 | Sn4Ge4Si12O36 | 14.311 | 13 | −69521.06759 | 4.1714 7.4547 | −0.012 | 0.0013 |
| Our DFT code | r2scan+rvv10 | 500 | Sn4Ge4Si12O36 | 14.305 | 13 | −69521.06759 | 4.1751 7.4589 | −0.003 | 0.0009 |
| Our DFT code | r2scan+rvv10 | 500 | Sn4Ge4Si12O36 | 14.459 | 13 | −69520.65470 | 4.0690 7.3693 | 0.064 | 0.0018 |
| Our DFT code | r2scan+rvv10 | 500 | Sn4Ge4Si12O36 | 14.551 | 13 | −69520.66470 | 3.9938 7.3064 | 0.039 | 0.0007 |
| Our DFT code | r2scan+rvv10 | 500 | Sn4Ge4Si12O36 | 14.610 | 13 | −69520.66658 | 3.9470 7.2640 | −0.000 | 0.0007 |
| Our DFT code | r2scan+rvv10 | 500 | Sn4Ge4Si12O36 | 14.917 | 13 | −69520.19030 | 3.7993 7.1281 | 0.058 | 0.0009 |
| Our DFT code | r2scan+rvv10 | 500 | Sn4Ge4Si12O36 | 15.207 | 13 | −69520.23688 | 3.5753 6.9518 | −0.083 | 0.0004 |
| Our DFT code | r2scan+rvv10 | 500 | Sn4Ge4Si12O36 | 15.135 | 13 | −69520.23478 | 3.6183 7.0139 | −0.000 | 0.0021 |
| Our DFT code | r2scan+rvv10 | 500 | Sn4Ge4Si12O36 | 15.109 | 13 | −69520.23120 | 3.6344 7.0395 | 0.030 | 0.0012 |
| Our DFT code | r2scan+rvv10 | 500 | Sn4Ge4Si12O36 | 15.129 | 13 | −69520.23028 | 3.6157 7.0339 | 0.045 | 0.0015 |
| Our DFT code | r2scan+rvv10 | 500 | Sn4Ge4Si12O36 | 15.236 | 13 | −69520.40269 | 3.5435 6.9769 | 0.088 | 0.0006 |
| Our DFT code | r2scan+rvv10 | 500 | Sn4Ge4Si12O36 | 15.585 | 13 | −69520.40801 | 3.2456 6.7275 | −0.758 | 0.0011 |
| Our DFT code | r2scan+rvv10 | 500 | Sn4Ge4Si12O36 | 15.573 | 13 | −69520.45526 | 3.2963 6.6923 | −0.691 | 0.0007 |
| Our DFT code | r2scan+rvv10 | 500 | Sn4Ge4Si12O36 | 15.225 | 13 | −69520.55231 | 3.5239 6.9723 | −0.076 | 0.0014 |
| Our DFT code | r2scan+rvv10 | 500 | Sn4Ge4Si12O36 | 15.175 | 13 | −69520.55370 | 3.5504 7.0095 | −0.027 | 0.0009 |
| Our DFT code | r2scan+rvv10 | 500 | Sn4Ge4Si12O36 | 15.152 | 13 | −69520.55377 | 3.5639 7.0262 | −0.001 | 0.0005 |
| Our DFT code | r2scan+rvv10 | 500 | Sn4Ge4Si12O36 | 14.457 | 13 | −69520.89055 | 4.0592 7.3603 | −0.017 | 0.0014 |
| Our DFT code | r2scan+rvv10 | 500 | Sn4Ge4Si12O36 | 14.440 | 13 | −69520.89054 | 4.0732 7.3733 | −0.005 | 0.0020 |
| Our DFT code | r2scan+rvv10 | 500 | Sn4Ge4Si12O36 | 14.764 | 13 | −69520.40789 | 3.8407 7.1705 | 0.047 | 0.0018 |
| Our DFT code | r2scan+rvv10 | 500 | Sn4Ge4Si12O36 | 14.843 | 13 | −69520.41437 | 3.7779 7.1148 | 0.039 | 0.0012 |
| Our DFT code | r2scan+rvv10 | 500 | Sn4Ge4Si12O36 | 14.934 | 13 | −69520.42009 | 3.7128 7.0498 | 0.002 | 0.0021 |
| Our DFT code | r2scan+rvv10 | 500 | Sn4Ge4Si12O36 | 14.964 | 13 | −69520.42223 | 3.6916 7.0287 | 0.004 | 0.0005 |
| Our DFT code | r2scan+rvv10 | 500 | Sn4Ge4Si12O36 | 14.525 | 13 | −69520.78354 | 4.0094 7.3180 | −0.006 | 0.0008 |
